# A swap for S2: KGdAl8O14

Its self-consistent runs, the preliminary ones and those for corrections included. Energies and band edges depend on the cutoff and k-points, and different programs and functionals share no zero. A gap that is reported also takes in k-points off these meshes
| Program | Functional | Cutoff (eV) | Cell | Å³/atom | k-points | Energy (eV) | Band edges on its mesh (eV) | Pressure (GPa) | Largest force (eV/Å) |
| --- | --- | --- | --- | --- | --- | --- | --- | --- | --- |
| Our DFT code | r2scan+rvv10 (spin) | 500 | K2Gd2Al16O28 | 10.981 | 14 | −46406.30791 | 6.1640 9.6408 | 0.146 | 0.0396 |
| Our DFT code | r2scan+rvv10 (spin) | 500 | K2Gd2Al16O28 | 10.991 | 14 | −46406.30851 | 6.1504 9.6356 | −0.015 | 0.0090 |
| Our DFT code | r2scan+rvv10 (spin) | 500 | K2Gd2Al16O28 | 10.991 | 50 | −46406.30855 | 6.1567 9.6356 | −0.015 | 0.0090 |
| Our DFT code | r2scan+rvv10 (spin) | 500 | K4Gd4Al32O56 | 10.991 | 4 | −92812.61607 | 6.1875 9.6407 | 0.016 | 0.0124 |
| Our DFT code | r2scan+rvv10 (spin) | 500 | K4Gd4Al32O56 | 10.991 | 4 | −92812.61604 | 6.1852 9.6462 | 0.016 | 0.0125 |
| Our DFT code | r2scan+rvv10 (spin) | 500 | K4Gd4Al32O56 | 10.991 | 4 | −92812.60423 | 6.1919 9.6339 | 0.000 | 0.0104 |
| Our DFT code | r2scan+rvv10 (spin) | 500 | K4Gd4Al32O56 | 10.991 | 4 | −92812.60419 | 6.1916 9.6427 | 0.000 | 0.0104 |
| Our DFT code | r2scan+rvv10 (spin) | 500 | K2Gd2Al16O28 | 10.991 | 20 | −46406.30847 | 6.1588 9.6356 | −0.015 | 0.0090 |
| Our DFT code | r2scan+rvv10 (spin) | 500 | K2Gd2Al16O28 | 10.991 | 50 | −46406.30855 | 6.1567 9.6356 |  |  |
| Our DFT code | r2scan+rvv10 (spin) | 500 | K2Gd2Al16O28 | 10.991 | 7 | −46406.30813 | 6.1505 9.6356 | −0.015 | 0.0090 |
| Our DFT code | r2scan+rvv10 (spin) | 500 | K4Gd4Al32O56 | 10.991 | 10 | −92812.61673 | 6.1874 9.6407 | 0.016 | 0.0123 |
| Our DFT code | r2scan+rvv10 (spin) | 500 | K4Gd4Al32O56 | 10.991 | 10 | −92812.60488 | 6.1919 9.6338 | 0.001 | 0.0104 |
| Our DFT code | r2scan+rvv10 (spin) | 500 | K4Gd4Al32O56 | 10.991 | 4 | −92812.61628 | 6.1507 9.6383 | −0.006 | 0.0089 |
